# A search for the first reaction for S38: Ag4B2OF8

Its self-consistent runs, the preliminary ones and those for corrections included. Energies and band edges depend on the cutoff and k-points, and different programs and functionals share no zero
| Program | Functional | Cutoff (eV) | Cell | Å³/atom | k-points | Energy (eV) | Pressure (GPa) | Largest force (eV/Å) |
| --- | --- | --- | --- | --- | --- | --- | --- | --- |
| VASP | r2scan+rvv10 (spin) | 500 | Ag2F1 | 14.834 | 24 | −42.90805 |  | 0.1391 |
| VASP | r2scan+rvv10 | 600 | Ag2F1 | 14.563 | 28 | −42.88066 | 0.032 | 0.0129 |
| VASP | r2scan+rvv10 (spin) | 500 | Ag2F1 | 14.563 | 69 | −42.87838 |  | 0.0071 |
| VASP | r2scan+rvv10 | 500 | Ag2F1 | 14.563 | 69 | −42.87837 |  | 0.0102 |
| VASP | r2scan+rvv10 (spin) | 500 | Ag2F1 | 14.563 | 69 | −42.87837 |  | 0.0152 |
| VASP | r2scan+rvv10 (spin) | 500 | Ag4F2 | 14.563 | 92 | −85.75259 |  | 0.0108 |
| VASP | r2scan+rvv10 | 600 | Ag2F1 | 14.563 | 303 | −42.91054 | −0.033 | 0.0083 |
| VASP | r2scan+rvv10 (spin) | 500 | Ag4O4 | 13.552 | 18 | −99.57934 |  | 0.1103 |
| VASP | r2scan+rvv10 | 600 | Ag4O4 | 13.213 | 18 | −99.66034 | 0.028 | 0.0141 |
| VASP | r2scan+rvv10 | 600 | Ag4O4 | 13.213 | 82 | −99.67556 | 0.003 | 0.0161 |
| VASP | r2scan+rvv10 | 600 | Ag4O4 | 13.213 | 56 | −99.67621 | −0.004 | 0.0181 |
| VASP | r2scan+rvv10 (spin) | 500 | Ag4B4F16 | 11.825 | 10 | −209.75626 |  | 0.1112 |
| VASP | r2scan+rvv10 | 600 | Ag4B4F16 | 11.425 | 6 | −209.84286 | −0.030 | 0.0117 |
| VASP | r2scan+rvv10 | 600 | Ag4B4F16 | 11.425 | 24 | −209.84324 | −0.037 | 0.0128 |
| VASP | r2scan+rvv10 (spin) | 500 | Ag6B12O24 | 9.866 | 8 | −419.52337 |  | 0.3338 |
| VASP | r2scan+rvv10 (spin) | 600 | Ag6B12O24 | 9.762 | 8 | −419.65868 | 0.038 | 0.0097 |
| VASP | r2scan+rvv10 (spin) | 600 | Ag6B12O24 | 9.762 | 21 | −419.65899 | 0.009 | 0.0100 |
| VASP | r2scan+rvv10 | 500 | Ag6B12O24 | 9.762 | 8 | −418.48163 |  | 0.2066 |
| VASP | r2scan+rvv10 (spin) | 500 | Ag6B12O24 | 9.762 | 8 | −419.57639 |  | 0.0138 |
| VASP | r2scan+rvv10 (spin) | 500 | Ag6B12O24 | 9.762 | 8 | −419.55641 |  | 0.0181 |
| VASP | r2scan+rvv10 (spin) | 500 | Ag6B12O24 | 9.762 | 10 | −419.63341 |  | 0.0546 |
| VASP | r2scan+rvv10 (spin) | 600 | Ag6B12O24 | 9.762 | 12 | −419.71757 | −0.011 | 0.0532 |
| VASP | r2scan+rvv10 (spin) | 500 | Ag5F4 | 14.809 | 14 | −114.54464 |  | 0.1505 |
| VASP | r2scan+rvv10 | 600 | Ag5F4 | 14.059 | 25 | −114.72611 | 0.001 | 0.0154 |
| VASP | r2scan+rvv10 (spin) | 500 | Ag5F4 | 14.059 | 58 | −114.65051 |  | 0.0233 |
| VASP | r2scan+rvv10 | 500 | Ag5F4 | 14.059 | 58 | −114.65052 |  | 0.0190 |
| VASP | r2scan+rvv10 (spin) | 500 | Ag5F4 | 14.059 | 58 | −114.65051 |  | 0.0199 |
| VASP | r2scan+rvv10 (spin) | 500 | Ag5F4 | 14.059 | 58 | −114.65052 |  | 0.0220 |
| VASP | r2scan+rvv10 (spin) | 500 | Ag5F4 | 14.059 | 58 | −114.65053 |  | 0.0207 |
| VASP | r2scan+rvv10 (spin) | 500 | Ag10F8 | 14.059 | 62 | −229.32188 |  | 0.0285 |
| VASP | r2scan+rvv10 | 500 | Ag5F4 | 14.059 | 69 | −114.66126 |  | 0.0291 |
| VASP | r2scan+rvv10 (spin) | 500 | Ag5F4 | 14.059 | 58 | −114.65051 |  | 0.0213 |
| VASP | r2scan+rvv10 | 600 | Ag5F4 | 14.059 | 111 | −114.73231 | −0.037 | 0.0230 |
| VASP | r2scan+rvv10 (spin) | 500 | Ag12B12O12F24 | 11.989 | 6 | −581.14119 |  | 0.1477 |
| VASP | r2scan+rvv10 | 600 | Ag12B12O12F24 | 11.343 | 5 | −581.64852 | −0.110 | 0.0361 |
| VASP | r2scan+rvv10 | 600 | Ag12B12O12F24 | 11.343 | 13 | −581.65149 | −0.009 | 0.0353 |
| VASP | r2scan+rvv10 (spin) | 500 | Mg4O8 | 9.434 | 8 | −85.56784 |  | 0.1088 |
| VASP | r2scan+rvv10 | 600 | Mg4O8 | 9.289 | 6 | −85.58660 | 0.085 | 0.0065 |
| VASP | r2scan+rvv10 | 600 | Mg4O8 | 9.289 | 22 | −85.58614 | 0.089 | 0.0067 |
| VASP | r2scan+rvv10 (spin) | 500 | Mg1O1 | 9.263 | 16 | −15.89598 |  | 0.0000 |
| VASP | r2scan+rvv10 | 600 | Mg1O1 | 9.173 | 16 | −15.89379 | 0.041 | 0.0000 |
| VASP | r2scan+rvv10 | 600 | Mg1O1 | 9.173 | 47 | −15.89402 | 0.042 | 0.0000 |
| VASP | r2scan+rvv10 (spin) | 500 | Mg12O12 | 9.341 | 7 | −189.66485 |  | 0.0317 |
| VASP | r2scan+rvv10 | 600 | Mg12O12 | 9.227 | 6 | −189.64492 | 0.024 | 0.0032 |
| VASP | r2scan+rvv10 | 600 | Mg12O12 | 9.227 | 14 | −189.64770 | 0.016 | 0.0028 |
| VASP | r2scan+rvv10 (spin) | 500 | Mg8O8 | 9.372 | 8 | −126.07959 |  | 0.0653 |
| VASP | r2scan+rvv10 | 600 | Mg8O8 | 9.251 | 8 | −126.07333 | 0.035 | 0.0068 |
| VASP | r2scan+rvv10 | 600 | Mg8O8 | 9.251 | 21 | −126.07379 | 0.041 | 0.0067 |
| VASP | r2scan+rvv10 (spin) | 500 | Mg2Ag2F6 | 11.808 | 10 | −90.55379 |  | 0.0141 |
| VASP | r2scan+rvv10 | 600 | Mg2Ag2F6 | 11.684 | 6 | −90.56663 | −0.037 | 0.0007 |
| VASP | r2scan+rvv10 | 600 | Mg2Ag2F6 | 11.684 | 32 | −90.56744 | −0.027 | 0.0007 |
| VASP | r2scan+rvv10 (spin) | 500 | Ag8O8 | 13.452 | 6 | −199.15642 |  | 0.1391 |
| VASP | r2scan+rvv10 | 600 | Ag8O8 | 13.145 | 6 | −199.32235 | 0.069 | 0.0149 |
| VASP | r2scan+rvv10 | 600 | Ag8O8 | 13.145 | 24 | −199.31481 | 0.074 | 0.0135 |
| VASP | r2scan+rvv10 | 600 | Ag8O8 | 13.145 | 20 | −199.31522 | 0.069 | 0.0143 |
| VASP | r2scan+rvv10 (spin) | 500 | Mg2F4 | 10.794 | 15 | −42.63151 |  | 0.0286 |
| VASP | r2scan+rvv10 | 600 | Mg2F4 | 10.663 | 12 | −42.62252 | −0.068 | 0.0003 |
| VASP | r2scan+rvv10 | 600 | Mg2F4 | 10.663 | 42 | −42.62253 | −0.066 | 0.0005 |
| VASP | r2scan+rvv10 (spin) | 500 | Ag4F3 | 14.844 | 19 | −90.63738 |  | 0.1154 |
| VASP | r2scan+rvv10 | 600 | Ag4F3 | 14.328 | 29 | −90.73773 | −0.023 | 0.0118 |
| VASP | r2scan+rvv10 (spin) | 500 | Ag4F3 | 14.328 | 69 | −90.68565 |  | 0.0167 |
| VASP | r2scan+rvv10 | 500 | Ag4F3 | 14.328 | 69 | −90.68565 |  | 0.0144 |
| VASP | r2scan+rvv10 (spin) | 500 | Ag4F3 | 14.328 | 69 | −90.68565 |  | 0.0153 |
| VASP | r2scan+rvv10 (spin) | 500 | Ag4F3 | 14.328 | 69 | −90.68565 |  | 0.0154 |
| VASP | r2scan+rvv10 (spin) | 500 | Ag4F3 | 14.328 | 69 | −90.68565 |  | 0.0148 |
| VASP | r2scan+rvv10 | 600 | Ag4F3 | 14.328 | 148 | −90.74473 | −0.061 | 0.0121 |
